# A search for hops corrected by DFT for S1: LuTa3SeBr22

Its self-consistent runs
| Program | Functional | Cutoff (eV) | Cell | Å³/atom | k-points | Energy (eV) | Pressure (GPa) | Largest force (eV/Å) |
| --- | --- | --- | --- | --- | --- | --- | --- | --- |
| VASP | r2scan+rvv10 (charge +1) | 600 | Lu2Ta6Se2Br43 | 31.873 | 1 | −1023.45392 | −0.833 | 0.8344 |
| VASP | r2scan+rvv10 (charge +1) | 600 | Lu2Ta6Se2Br43 | 31.873 | 1 | −1023.84230 | −0.849 | 0.8603 |
| VASP | r2scan+rvv10 (charge +1) | 600 | Lu2Ta6Se2Br43 | 31.873 | 1 | −1024.14528 | −0.807 | 0.7020 |
| VASP | r2scan+rvv10 (charge +1) | 600 | Lu2Ta6Se2Br43 | 31.873 | 1 | −1024.12750 | −0.594 | 1.7838 |
| VASP | r2scan+rvv10 (charge +1) | 600 | Lu2Ta6Se2Br43 | 31.873 | 1 | −1024.26251 | −0.782 | 0.3919 |
| VASP | r2scan+rvv10 (charge +1) | 600 | Lu2Ta6Se2Br43 | 31.873 | 1 | −1024.29201 | −0.768 | 0.2179 |
| VASP | r2scan+rvv10 (charge +1) | 600 | Lu2Ta6Se2Br43 | 31.873 | 1 | −1024.29934 | −0.691 | 0.3156 |
| VASP | r2scan+rvv10 (charge +1) | 600 | Lu2Ta6Se2Br43 | 31.873 | 1 | −1023.44793 | −0.829 | 0.8838 |
| VASP | r2scan+rvv10 (charge +1) | 600 | Lu2Ta6Se2Br43 | 31.873 | 1 | −1023.87334 | −0.844 | 0.9042 |
| VASP | r2scan+rvv10 (charge +1) | 600 | Lu2Ta6Se2Br43 | 31.873 | 1 | −1024.20502 | −0.794 | 0.6720 |
| VASP | r2scan+rvv10 (charge +1) | 600 | Lu2Ta6Se2Br43 | 31.873 | 1 | −1024.12378 | −0.582 | 2.1358 |
| VASP | r2scan+rvv10 (charge +1) | 600 | Lu2Ta6Se2Br43 | 31.873 | 1 | −1024.30706 | −0.796 | 0.3487 |
| VASP | r2scan+rvv10 (charge +1) | 600 | Lu2Ta6Se2Br43 | 31.873 | 1 | −1021.93373 | −0.688 | 0.8112 |
| VASP | r2scan+rvv10 (charge +1) | 600 | Lu2Ta6Se2Br43 | 31.873 | 1 | −1022.14596 | −0.782 | 0.6723 |
| VASP | r2scan+rvv10 (charge +1) | 600 | Lu2Ta6Se2Br43 | 31.873 | 1 | −1022.17647 | −0.762 | 0.5880 |
| VASP | r2scan+rvv10 (charge +1) | 600 | Lu2Ta6Se2Br43 | 31.873 | 1 | −1022.29509 | −0.749 | 0.5350 |
| VASP | r2scan+rvv10 (charge +1) | 600 | Lu2Ta6Se2Br43 | 31.873 | 1 | −1022.45000 | −0.716 | 0.4627 |
| VASP | r2scan+rvv10 (charge +1) | 600 | Lu2Ta6Se2Br43 | 31.873 | 1 | −1022.52885 | −0.633 | 0.3686 |
| VASP | r2scan+rvv10 (charge +1) | 600 | Lu2Ta6Se2Br43 | 31.873 | 1 | −1022.63001 | −0.636 | 0.3087 |
| VASP | r2scan+rvv10 (charge +1) | 600 | Lu2Ta6Se2Br43 | 31.873 | 1 | −1022.71119 | −0.630 | 0.4123 |
| VASP | r2scan+rvv10 (charge +1) | 600 | Lu2Ta6Se2Br43 | 31.873 | 1 | −1022.76066 | −0.614 | 0.3265 |
| VASP | r2scan+rvv10 (charge +1) | 600 | Lu2Ta6Se2Br43 | 31.873 | 1 | −1022.27475 | −0.088 | 3.3945 |
| VASP | r2scan+rvv10 (charge +1) | 600 | Lu2Ta6Se2Br43 | 31.873 | 1 | −1022.80065 | −0.491 | 0.4060 |
